# Excerpts of the magnetic runs: Fe2CN2O (part 1 of 4)

The nominal charges in Fe2CN2O are Fe +2, C +4, N -3 and O -2.

Starting structure, polymorph S3 (state S34), as r²SCAN+rVV10 relaxed it
atoms  volume (Å³ an atom)
12     9.913

Our DFT code, linear response in r²SCAN+U, polymorph S3, in a first state, with U in = Fe 4.0 eV, cell repeated 3×2×1
Crystal: 72 atoms, lattice volume = 713.760 Å³
Fe (atom 8 and its equivalents): n₀ = 6.2293, χ₀ = -0.0723 eV⁻¹, χ = -0.0544 eV⁻¹, U = 4.538 eV
Fe (atom 9 and its equivalents): n₀ = 6.2482, χ₀ = -0.0673 eV⁻¹, χ = -0.0527 eV⁻¹, U = 4.106 eV
Fe (atom 10 and its equivalents): n₀ = 6.2262, χ₀ = -0.0806 eV⁻¹, χ = -0.0579 eV⁻¹, U = 4.868 eV

Our DFT code, linear response in r²SCAN+U, polymorph S3, in the lowest state of the search below, with U in = Fe 4.51 eV, cell repeated 3×2×1
Crystal: 72 atoms, lattice volume = 713.760 Å³
Fe (atom 8 and its equivalents): n₀ = 6.2212, χ₀ = -0.0652 eV⁻¹, χ = -0.0501 eV⁻¹, U = 4.609 eV
Fe (atom 9 and its equivalents): n₀ = 6.2384, χ₀ = -0.0612 eV⁻¹, χ = -0.0487 eV⁻¹, U = 4.205 eV
Fe (atom 10 and its equivalents): n₀ = 6.2119, χ₀ = -0.0703 eV⁻¹, χ = -0.0521 eV⁻¹, U = 4.959 eV



Occupation-matrix control in r²SCAN+U, polymorph S3, Fe with 6 electrons: 9 of 9 starts converged (the shell has 5 high-spin fillings), and the lowest 9 are listed
start                         above lowest (eV an ion)  gap (eV)  moments (μB)
↑ z2 xz yz x2-y2 xy, ↓ yz     0.0000                    2.07      O +0.19,+0.19 Fe |m| 3.49 to 3.52
↑ z2 xz yz x2-y2 xy, ↓ xz     0.0000                    2.08      O +0.19,+0.19 Fe |m| 3.49 to 3.52
↑ z2 xz yz x2-y2 xy, ↓ xy     0.0728                    1.83      O +0.19,+0.19 Fe |m| 3.47 to 3.50
↑ z2 xz yz, ↓ z2 xz yz        0.9651                    3.31      Fe |m| 0.00 to 0.00
↑ z2 xz yz xy, ↓ yz xy        1.0883                    2.02      Fe |m| 1.79 to 1.82
↑ z2 xz yz xy, ↓ xz yz        1.0887                    2.06      Fe |m| 1.79 to 1.83
↑ z2 xz yz x2-y2 xy, ↓ x2-y2  1.1044                    0.00      O +0.17,+0.17 Fe |m| 3.48 to 3.49
↑ z2 xz yz x2-y2 xy, ↓ z2     1.1248                    0.00      O +0.18,+0.18 Fe |m| 3.47 to 3.49
↑ xz yz xy, ↓ xz yz xy        1.7205                    3.37      Fe |m| 0.00 to 0.00

The routes to the ground state at that U, polymorph S3. Each is named for its start, which the run is free to leave. The fillings tried have the nominal charge's count of electrons, or one within an electron of it. Where none of them beat the state that the search began with, an element's lowest filling is that state's
route                          E (eV)         gap (eV)  moments (μB)
lowest of all                  -21118.67197   2.673     Fe +3.46,-3.47,-3.45,+3.46
each element's lowest filling  -21118.51336   2.075     O +0.19,+0.19 Fe +3.49,+3.52,+3.49,+3.49
Our code's search              -21118.67197   2.673     Fe +3.46,-3.47,-3.45,+3.46
U-ramping                      not converged            none

Unlike fillings after relaxation of the cell and atoms in r²SCAN+U+D4, polymorph S3. The spin orders are calculated on filling 2
state                      atoms  volume (Å³ an atom)  space group  E (eV)        gap (eV)  moments (μB)
filling 1 (stopped short)  12     9.913                Cm           -21119.73249  1.912     O +0.19,+0.19 Fe +3.50,+3.50,+3.48,+3.49
filling 2 (stopped short)  12     10.402               P-1          -21120.18875  2.291     O +0.17,+0.17 Fe +3.52,+3.54,+3.51,+3.52
filling 3                  12     9.98                 R-3m         -21116.06697  3.363     Fe -0.00,+0.00,+0.00,-0.00

The same in HSE06+D4, polymorph S3
state      E (eV)        gap (eV)  moments (μB)
filling 2  -21091.95132  2.247     O +0.24,+0.24 Fe +3.50,+3.53,+3.49,+3.51
filling 3  -21087.02946  3.022     Fe -0.00,+0.00,+0.00,-0.00

The primitive cell to which the supercells and wavevectors below refer, and its spins, polymorph S3
a =   1.5794  -2.7235   0.0444  (Å; length 3.149)
b =   1.5824   2.7557   0.0057  (Å; length 3.178)
c =   1.2646   0.9380  14.4242  (Å; length 14.510)
element  fractional position   moment (μB)
Fe       0.1148 0.7273 0.6670  +3.52
Fe       0.4971 0.5020 0.5004  +3.54
Fe       0.0001 0.5014 1.0000  +3.51
Fe       0.8894 0.2725 0.3329  +3.52

Collinear spin orders in r²SCAN+U, polymorph S3: the lowest 14 of 36, each against parallel spins in its own supercell (rows of the matrix on the primitive cell)
supercell    spins         above parallel (meV a primitive cell)  gap (eV)
100/010/001  uddu          -156.711                               2.76
100/020/001  uududdud      -143.464                               3.34
101/011/002  udduduud      -142.743                               3.33
100/010/002  uudddduu      -137.924                               2.75
100/030/001  uuduuududdud  -137.155                               3.19
101/010/002  uududdud      -132.722                               3.12
100/010/001  uudu          -115.347                               2.65
102/012/003  uududuudddud  -104.442                               3.22
100/030/001  uuududduduud  -85.575                                2.99
102/010/003  uuudduududdu  -81.639                                2.94
100/010/001  uuud          -81.307                                2.46
100/010/001  uudd          -81.201                                2.44
100/010/001  uddd          -80.124                                2.39
100/030/001  uuuuuddddddu  -78.767                                2.77

The order that is called the lowest from here on, polymorph S3
uddu in 100/010/001

Heisenberg fit, E = −Σ J s·s′ over pairs of unit spins within 7.0 Å, polymorph S3: 36 orders, rms energy 83.074 meV, rms miss of an order that is left out 7.938 meV
pair   distance (Å)  pairs a cell  J (meV)  error (meV)
Fe–Fe  3.00–3.04     6             3.029    0.434
Fe–Fe  3.15–3.18     12            0.774    0.196
Fe–Fe  4.35–4.39     6             -5.305   0.231
Fe–Fe  4.80–4.80     2             -21.488  0.592
Fe–Fe  5.15–5.15     3             -0.020   0.696
Fe–Fe  5.36–5.41     8             0.562    0.286
Fe–Fe  5.41–5.45     8             -0.735   0.244
Fe–Fe  5.48–5.50     8             0.314    0.207
Fe–Fe  5.72–5.77     9             -1.325   0.223
Fe–Fe  5.77–5.79     3             -1.970   0.477
Fe–Fe  6.03–6.06     3             -0.311   0.402
Fe–Fe  6.30–6.32     8             0.160    0.222
Fe–Fe  6.36–6.36     4             -1.056   0.421
Fe–Fe  6.80–6.84     6             -0.139   0.327
Fe–Fe  6.96–6.99     4             -0.218   0.403




Classical Monte Carlo on the fitted couplings, without anisotropy, polymorph S3. The order parameter m is the root of the spins' share in their strongest wavevector, and the other columns are the largest cell's. χ is from the net moment's mean square with nothing subtracted, so in a cell with a net moment it grows with the cell
T (K)  m, 512 spins  m, 1152 spins  m, 5184 spins  C (k_B a spin)  χ (μB/T a spin)  net moment / saturation  wavevector
21.3   0.716         0.721          0.717          1.28            1.53             0.047                    0 0 0
28.2   0.697         0.703          0.693          1.05            1.04             0.045                    0 0 0
37.5   0.667         0.676          0.669          1.17            0.704            0.043                    0 0 0
49.7   0.639         0.645          0.632          1.53            0.434            0.039                    0 0 0
61.5   0.550         0.543          0.511          1.47            0.288            0.035                    0 0 0
77     0.367         0.284          0.181          1.15            0.0215           0.010                    0 0 0.25
101    0.231         0.171          0.097          0.81            0.0118           0.008                    0 0.056 0.25
134    0.194         0.141          0.075          0.60            0.0109           0.009                    0 0.056 0.5
166    0.184         0.130          0.067          0.41            0.0084           0.009                    0.056 0.944 0.5

Peaks in that Monte Carlo, polymorph S3
spins  peak of m's variance (K)  maximum of smoothed C (K)  its height (k_B a spin)
512    74.73                     53.4                       1.39
1152   69.62                     66                         1.48
5184   69.24                     50                         1.49
peak of m's variance for 8 sets of couplings drawn from the fit's errors, each cooled through half as many temperatures, 512 spins (K): 90.78, 72.7, 66.1, 69.99, 59.37, 80.87, 93.2, 98.11
their standard deviation (K): 14.05
m at the lowest temperature (2 K), from the smallest cell to the largest: 0.767, 0.770, 0.770
the largest cell's strongest wavevector at the 41 temperatures below the peak: 0 0 0 at 41
its highest m there: 0.770

The lowest order after its own relaxation in r²SCAN+U+D4, polymorph S3
state         atoms  volume (Å³ an atom)  space group  E (eV)        gap (eV)  moments (μB)
lowest order  12     10.664               C2/m         -21120.47558  3.03      Fe +3.48,-3.45,-3.48,+3.48



Our DFT code, the lowest of the runs with spin–orbit coupling, polymorph S3. Fully relativistic potentials give this energy a zero of its own.
  R²SCAN+U gives a shell that isn't half full too little orbital moment, in an f shell by several times, so its orbital and total
  moments here are unreliable
Magnetization: |M| = 0.0006 μB,  M = (+0.0001, +0.0005, -0.0004) μB
E sigma→0 (E₀):  -21114.028695 eV
--- Hubbard shell moments (per corrected site; Tr N in electrons; μ in μ_B) ---
  shell 0 (Fe): Tr N=6.2217  μ_S=(-0.0000, +3.7249, -0.0001)  μ_L=(-0.0017, +0.0382, -0.0061)  μ=(-0.0018, +3.7631, -0.0063)
  shell 1 (Fe): Tr N=6.2242  μ_S=(-0.0000, -3.7376, +0.0002)  μ_L=(-0.0005, -0.0621, +0.0101)  μ=(-0.0005, -3.7997, +0.0103)
  shell 2 (Fe): Tr N=6.2125  μ_S=(+0.0002, -3.7156, -0.0002)  μ_L=(+0.0114, -0.0391, -0.0084)  μ=(+0.0116, -3.7546, -0.0086)
  shell 3 (Fe): Tr N=6.2217  μ_S=(-0.0000, +3.7250, -0.0001)  μ_L=(-0.0017, +0.0382, -0.0061)  μ=(-0.0017, +3.7632, -0.0063)

Our DFT code, high-frequency dielectric tensor by linear response in HSE06, polymorph S3, and the hybrid's share of exact exchange
  3.903   -0.029   -0.090
 -0.029    3.973    0.047
 -0.090    0.047    6.245
3 / trace = 3 / 14.120 = 0.212
Our DFT code warned that the k-mesh looks too coarse for this response.

On the structure relaxed in r2SCAN+EpsX+D4, polymorph S3 (12 atoms, P-1, 10.269 Å³ an atom). The gaps are between the points of a coarse k-mesh, and so are upper limits
method and order                E (eV)        gap (eV)  net moment (μB)  moments (μB)
r2SCAN+EpsX+D4, lowest order    -21118.09824  2.585     0.0              Fe +3.46,-3.42,-3.47,+3.46
r2SCAN+EpsX+D4, parallel spins  -21117.93007  2.471     16.0             O +0.24,+0.24 Fe +3.50,+3.47,+3.51,+3.50
HSE06+D4, lowest order          -21092.29235  2.58      0.0              Fe +3.43,-3.38,-3.44,+3.42

The lowest order's own cell after that relaxation, and its moments over 0.3 μB, polymorph S3
a =   1.6077  -2.7111   0.0518  (Å; length 3.152)
b =   1.5693   2.7192   0.0175  (Å; length 3.140)
c =   1.3530   0.9305  14.3086  (Å; length 14.402)
element  fractional position   moment (μB)
Fe       0.1027 0.7218 0.6679  +3.46
Fe       0.5015 0.5027 0.4999  -3.42
Fe       0.0015 0.5028 0.9999  -3.47
Fe       0.9002 0.2837 0.3320  +3.46

Starting structure, polymorph S4 (state S15), as r²SCAN+rVV10 relaxed it
atoms  volume (Å³ an atom)
24     10.040

Our DFT code, linear response in r²SCAN+U, polymorph S4, in a first state, with U in = Fe 4.0 eV, cell repeated 2×2×1
Crystal: 96 atoms, lattice volume = 963.866 Å³
Fe (atom 16 and its equivalents): n₀ = 6.2340, χ₀ = -0.0722 eV⁻¹, χ = -0.0541 eV⁻¹, U = 4.638 eV
Fe (atom 17 and its equivalents): n₀ = 6.2423, χ₀ = -0.0658 eV⁻¹, χ = -0.0513 eV⁻¹, U = 4.275 eV
Fe (atom 18 and its equivalents): n₀ = 6.2185, χ₀ = -0.0781 eV⁻¹, χ = -0.0561 eV⁻¹, U = 5.012 eV
Fe (atom 19 and its equivalents): n₀ = 6.2338, χ₀ = -0.0722 eV⁻¹, χ = -0.0540 eV⁻¹, U = 4.634 eV
Fe (atom 21 and its equivalents): n₀ = 6.2426, χ₀ = -0.0658 eV⁻¹, χ = -0.0513 eV⁻¹, U = 4.277 eV
Fe (atom 22 and its equivalents): n₀ = 6.2187, χ₀ = -0.0781 eV⁻¹, χ = -0.0561 eV⁻¹, U = 5.009 eV

Our DFT code, linear response in r²SCAN+U, polymorph S4, in the lowest state of the search below, with U in = Fe 4.64 eV, cell repeated 2×2×1
Crystal: 96 atoms, lattice volume = 963.866 Å³
Fe (atom 16 and its equivalents): n₀ = 6.2231, χ₀ = -0.0643 eV⁻¹, χ = -0.0497 eV⁻¹, U = 4.532 eV
Fe (atom 17 and its equivalents): n₀ = 6.2311, χ₀ = -0.0587 eV⁻¹, χ = -0.0471 eV⁻¹, U = 4.155 eV
Fe (atom 18 and its equivalents): n₀ = 6.2083, χ₀ = -0.0697 eV⁻¹, χ = -0.0518 eV⁻¹, U = 4.928 eV
Fe (atom 19 and its equivalents): n₀ = 6.2229, χ₀ = -0.0642 eV⁻¹, χ = -0.0497 eV⁻¹, U = 4.529 eV
Fe (atom 21 and its equivalents): n₀ = 6.2314, χ₀ = -0.0587 eV⁻¹, χ = -0.0472 eV⁻¹, U = 4.157 eV
Fe (atom 22 and its equivalents): n₀ = 6.2086, χ₀ = -0.0696 eV⁻¹, χ = -0.0518 eV⁻¹, U = 4.925 eV

U by element, polymorph S4. The U used comes from the state before the last search, as the mean over that element's sites, and the last column is how far it moves when recalculated in that search's lowest state
element  U used (eV)  from             change (eV)
Fe       4.64         linear response  -0.1

Occupation-matrix control in r²SCAN+U, polymorph S4, Fe with 6 electrons: 9 of 9 starts converged (the shell has 5 high-spin fillings), and the lowest 9 are listed
start                         above lowest (eV an ion)  gap (eV)  moments (μB)
↑ z2 xz yz x2-y2 xy, ↓ yz     0.0000                    2.54      O |m| 0.19 to 0.19 Fe |m| 3.47 to 3.49
↑ z2 xz yz x2-y2 xy, ↓ xz     0.0000                    2.54      O |m| 0.19 to 0.19 Fe |m| 3.47 to 3.49
↑ z2 xz yz x2-y2 xy, ↓ x2-y2  0.0000                    2.54      O |m| 0.19 to 0.19 Fe |m| 3.47 to 3.49
↑ z2 xz yz x2-y2 xy, ↓ xy     0.0052                    2.56      O |m| 0.19 to 0.19 Fe |m| 3.47 to 3.49
↑ z2 xz yz x2-y2 xy, ↓ z2     0.0052                    2.56      O |m| 0.19 to 0.19 Fe |m| 3.47 to 3.49
↑ yz x2-y2 xy, ↓ yz x2-y2 xy  1.0145                    3.57      Fe |m| 0.00 to 0.01
↑ xz yz x2-y2 xy, ↓ yz xy     1.1060                    2.18      Fe |m| 1.79 to 1.82
↑ xz yz x2-y2 xy, ↓ xz xy     1.1060                    2.18      Fe |m| 1.79 to 1.82
↑ xz yz xy, ↓ xz yz xy        1.8337                    3.40      Fe |m| 0.00 to 0.00

The routes to the ground state at that U, polymorph S4. Each is named for its start, which the run is free to leave. The fillings tried have the nominal charge's count of electrons, or one within an electron of it. Where none of them beat the state that the search began with, an element's lowest filling is that state's
route                          E (eV)         gap (eV)  moments (μB)
lowest of all                  -42237.32004   2.544     O +0.19,+0.19,+0.19,+0.19 Fe +3.47,+3.48,+3.49,+3.47,+3.47,+3.48,+3.49,+3.47
each element's lowest filling  -42237.32004   2.544     O +0.19,+0.19,+0.19,+0.19 Fe +3.47,+3.48,+3.49,+3.47,+3.47,+3.48,+3.49,+3.47
Our code's search              -42237.32004   2.542     O +0.19,+0.19,+0.19,+0.19 Fe +3.47,+3.48,+3.49,+3.47,+3.47,+3.48,+3.49,+3.47
U-ramping                      not converged            none

Unlike fillings after relaxation of the cell and atoms in r²SCAN+U+D4, polymorph S4. The spin orders are calculated on filling 1
state      atoms  volume (Å³ an atom)  space group  E (eV)        gap (eV)  moments (μB)
filling 1  24     10.73                P-1          -42240.62932  2.334     O +0.16,+0.16,+0.16,+0.16 Fe +3.49,+3.50,+3.50,+3.49,+3.49,+3.50,+3.50,+3.49
filling 2  24     10.733               P2_1/c       -42240.61292  2.334     O +0.16,+0.16,+0.16,+0.16 Fe +3.49,+3.50,+3.51,+3.49,+3.49,+3.50,+3.50,+3.49
filling 3  24     9.956                P-1          -42232.11034  3.736     Fe -0.00,+0.00,-0.00,+0.00,+0.00,+0.00,-0.00,-0.00

The same in HSE06+D4, polymorph S4
state      E (eV)        gap (eV)  moments (μB)
filling 1  -42184.11932  2.37      O +0.23,+0.23,+0.23,+0.23 Fe +3.47,+3.48,+3.48,+3.47,+3.47,+3.48,+3.48,+3.47
filling 2  -42184.09817  2.351     O +0.23,+0.23,+0.23,+0.23 Fe +3.47,+3.48,+3.48,+3.47,+3.47,+3.48,+3.48,+3.47
filling 3  -42174.36866  3.527     Fe -0.00,-0.00,+0.00,+0.00,+0.00,+0.00,-0.00,-0.00

The primitive cell to which the supercells and wavevectors below refer, and its spins, polymorph S4
a =   3.2178  -0.0004  -0.0372  (Å; length 3.218)
b =   0.0009   5.5344   0.0028  (Å; length 5.534)
c =   0.2218   1.6729  14.4587  (Å; length 14.557)
element  fractional position   moment (μB)
Fe       0.4889 0.6126 0.1689  +3.49
Fe       0.9996 0.5010 0.9998  +3.50
Fe       0.5012 0.4995 0.4998  +3.50
Fe       0.9946 0.8892 0.8307  +3.49
Fe       0.0049 0.1127 0.1689  +3.49
Fe       0.4998 0.0010 0.9998  +3.50
Fe       0.0012 0.9995 0.4998  +3.50
Fe       0.5108 0.3892 0.8307  +3.49

Collinear spin orders in r²SCAN+U, polymorph S4: the lowest 14 of 38, each against parallel spins in its own supercell (rows of the matrix on the primitive cell)
supercell    spins             above parallel (meV a primitive cell)  gap (eV)
100/010/001  udduuddu          -269.804                               2.98
100/010/001  uuduuddu          -226.162                               2.84
100/010/001  uuduuudu          -205.442                               2.69
101/011/002  ddudduuduuduuudu  -202.783                               3.07
100/010/001  uudddduu          -169.848                               3.05
100/020/001  ududuudddddudduu  -152.145                               2.87
100/010/001  uduuuddu          -148.274                               2.68
100/020/001  dduddudduuduuuuu  -147.578                               2.82
100/020/001  uududuudddududdu  -145.198                               2.93
100/010/001  uuuduuud          -138.753                               2.63
200/010/001  uudduddudduuduud  -121.018                               3.15
200/010/001  duuuuuuuududdddd  -120.383                               2.93
100/010/001  uuuduudd          -118.885                               2.75
100/020/001  uuuduududdduddud  -113.023                               2.75

The order that is called the lowest from here on, polymorph S4
udduuddu in 100/010/001

Heisenberg fit, E = −Σ J s·s′ over pairs of unit spins within 7.0 Å, polymorph S4: 38 orders, rms energy 122.846 meV, rms miss of an order that is left out 13.764 meV
pair   distance (Å)  pairs a cell  J (meV)         error (meV)
Fe–Fe  3.05–3.08     12            1.989           0.422
Fe–Fe  3.17–3.22     20            0.327           0.305
Fe–Fe  3.23–3.23     4             4.248           1.115
Fe–Fe  4.41–4.43     8             -3.722          0.720
Fe–Fe  4.47–4.47     4             -5.386          1.108
Fe–Fe  4.79–4.79     4             -16.804         0.813
Fe–Fe  5.21–5.24     6             -0.047          0.662
Fe–Fe  5.44–5.49     20            -0.168          0.267
Fe–Fe  5.51–5.53     16            -0.514          0.287
Fe–Fe  5.56–5.61     12            1.539           0.510
Fe–Fe  5.71–5.75     10            -1.527          0.428
Fe–Fe  5.76–5.81     14            -1.344          0.355
Fe–Fe  6.10–6.10     2             not determined
Fe–Fe  6.15–6.15     4             -0.076          0.685
Fe–Fe  6.40–6.44     24            -0.019          0.156
Fe–Fe  6.88–6.92     6             not determined
Fe–Fe  6.94–6.97     6             not determined

Our DFT code, HSE06, polymorph S4, the lowest order, run in supercell 100/010/001
Crystal: 24 atoms, lattice volume = 257.518 Å³
Magnetization: 0.0000 μB (104.0000 up, 104.0000 down)
Absolute magnetization: 30.4908 μB (∫|ρ↑−ρ↓|, with the PAW one-centre terms)
E sigma→0 (E₀):  -42178.783106 eV

Our DFT code, HSE06, polymorph S4, a rival (uuduuddu in 100/010/001), run in supercell 100/010/001
Crystal: 24 atoms, lattice volume = 257.518 Å³
Magnetization: 8.0000 μB (108.0000 up, 100.0000 down)
Absolute magnetization: 30.8909 μB (∫|ρ↑−ρ↓|, with the PAW one-centre terms)
E sigma→0 (E₀):  -42178.742178 eV

That rival above the lowest order, polymorph S4. It is the closest among the orders that fit one supercell with the lowest, kept their moments before the hybrid and differ from it in the fitted pairs' alignments. The hybrid's difference is rounded to a hundredth of a meV
functional  meV a primitive cell
r²SCAN+U    43.642
HSE06       40.930

Classical Monte Carlo on the fitted couplings, without anisotropy, polymorph S4. Those that aren't determined keep the damped fit's own values. The order parameter m is the root of the spins' share in their strongest wavevector, and the other columns are the largest cell's. χ is from the net moment's mean square with nothing subtracted, so in a cell with a net moment it grows with the cell
T (K)  m, 512 spins  m, 960 spins  m, 4096 spins  C (k_B a spin)  χ (μB/T a spin)  net moment / saturation  wavevector
36.8   0.880         0.878         0.874          0.90            0.0493           0.013                    0 0 0
48.8   0.836         0.831         0.826          1.42            0.0694           0.017                    0 0 0
60.4   0.787         0.782         0.775          1.24            0.0956           0.022                    0 0 0
77     0.707         0.699         0.690          1.26            0.126            0.029                    0 0 0
99.1   0.573         0.559         0.540          1.23            0.121            0.032                    0 0 0
132    0.258         0.201         0.118          0.75            0.0123           0.011                    0 0 0.25
163    0.224         0.171         0.092          0.39            0.00979          0.011                    0 0 0.25
216    0.217         0.164         0.083          0.20            0.00896          0.012                    0 0.125 0.25
286    0.216         0.162         0.082          0.10            0.00624          0.012                    0.062 0.625 0

Peaks in that Monte Carlo, polymorph S4
spins  peak of m's variance (K)  maximum of smoothed C (K)  its height (k_B a spin)
512    117.55                    106                        1.74
960    118.27                    114                        1.65
4096   117.32                    106                        1.74
peak of m's variance for 8 sets of couplings drawn from the fit's errors, each cooled through half as many temperatures, 512 spins (K): 132.4, 120.9, 109.54, 114.77, 105.23, 126.97, 99.8, 126.72
their standard deviation (K): 11.6
m at the lowest temperature (2 K), from the smallest cell to the largest: 0.994, 0.994, 0.994
the largest cell's strongest wavevector at the 52 temperatures below the peak: 0 0 0 at 52
its highest m there: 0.994

The lowest order after its own relaxation in r²SCAN+U+D4, polymorph S4
state         atoms  volume (Å³ an atom)  space group  E (eV)        gap (eV)  moments (μB)
lowest order  24     10.671               P2_1/c       -42240.90492  3.034     Fe +3.46,-3.46,-3.47,+3.46,+3.46,-3.46,-3.47,+3.46



Our DFT code, the lowest of the runs with spin–orbit coupling, polymorph S4. Fully relativistic potentials give this energy a zero of its own.
  R²SCAN+U gives a shell that isn't half full too little orbital moment, in an f shell by several times, so its orbital and total
  moments here are unreliable
Magnetization: |M| = 0.0006 μB,  M = (-0.0006, -0.0000, -0.0000) μB
E sigma→0 (E₀):  -42228.003232 eV
--- Hubbard shell moments (per corrected site; Tr N in electrons; μ in μ_B) ---
  shell 0 (Fe): Tr N=6.2196  μ_S=(+3.7267, -0.0001, +0.0002)  μ_L=(+0.0573, -0.0047, +0.0099)  μ=(+3.7840, -0.0049, +0.0101)
  shell 1 (Fe): Tr N=6.2208  μ_S=(-3.7423, -0.0000, +0.0001)  μ_L=(-0.0396, -0.0003, +0.0010)  μ=(-3.7818, -0.0003, +0.0011)
  shell 2 (Fe): Tr N=6.2158  μ_S=(-3.7130, -0.0001, -0.0002)  μ_L=(-0.0548, -0.0017, -0.0101)  μ=(-3.7679, -0.0018, -0.0103)
  shell 3 (Fe): Tr N=6.2197  μ_S=(+3.7266, +0.0001, -0.0002)  μ_L=(+0.0568, +0.0046, -0.0104)  μ=(+3.7834, +0.0048, -0.0106)
  shell 4 (Fe): Tr N=6.2197  μ_S=(+3.7266, +0.0001, -0.0002)  μ_L=(+0.0568, +0.0046, -0.0104)  μ=(+3.7835, +0.0048, -0.0106)
  (the other shells' lines are left out)

Our DFT code, high-frequency dielectric tensor by linear response in HSE06, polymorph S4, and the hybrid's share of exact exchange
  4.001   -0.001    0.040
 -0.001    4.054   -0.042
  0.040   -0.042    6.178
3 / trace = 3 / 14.233 = 0.211
Our DFT code warned that the k-mesh looks too coarse for this response.

On the structure relaxed in r2SCAN+EpsX+D4, polymorph S4 (24 atoms, P2_1/c, 10.269 Å³ an atom). The gaps are between the points of a coarse k-mesh, and so are upper limits
method and order                E (eV)        gap (eV)  net moment (μB)  moments (μB)
r2SCAN+EpsX+D4, lowest order    -42236.39704  3.011     0.0              Fe +3.42,-3.42,-3.44,+3.42,+3.42,-3.42,-3.44,+3.42
r2SCAN+EpsX+D4, parallel spins  -42236.05555  2.899     32.0             O +0.24,+0.24,+0.24,+0.24 Fe +3.46,+3.46,+3.48,+3.46,+3.46,+3.46,+3.48,+3.46
HSE06+D4, lowest order          -42184.72329  2.301     0.0              Fe +3.38,-3.38,-3.40,+3.38,+3.38,-3.38,-3.40,+3.38

The lowest order's own cell after that relaxation, and its moments over 0.3 μB, polymorph S4
a =   3.1639  -0.0005  -0.0402  (Å; length 3.164)
b =   0.0008   5.4478   0.0018  (Å; length 5.448)
c =   0.2025   1.6442  14.2969  (Å; length 14.393)
element  fractional position   moment (μB)
Fe       0.4850 0.6109 0.1686  +3.42
Fe       0.0001 0.5007 0.9998  -3.42
Fe       0.5005 0.5000 0.4998  -3.44
Fe       0.9872 0.8904 0.8310  +3.42
Fe       0.0129 0.1110 0.1686  +3.42
Fe       0.5001 0.0007 0.9998  -3.42
Fe       0.0005 0.0000 0.4998  -3.44
Fe       0.5152 0.3904 0.8310  +3.42

Starting structure, polymorph S48, from a relaxation in r²SCAN+rVV10 that didn't meet its tolerances
atoms  volume (Å³ an atom)
48     9.981

Our DFT code, linear response in r²SCAN+U, polymorph S48, in a first state, with U in = Fe 4.0 eV, cell repeated 2×1×1
Crystal: 96 atoms, lattice volume = 958.158 Å³
Fe (atom 32 and its equivalents): n₀ = 6.2320, χ₀ = -0.0740 eV⁻¹, χ = -0.0550 eV⁻¹, U = 4.646 eV
Fe (atom 33 and its equivalents): n₀ = 6.2522, χ₀ = -0.0729 eV⁻¹, χ = -0.0552 eV⁻¹, U = 4.340 eV
Fe (atom 34 and its equivalents): n₀ = 6.2188, χ₀ = -0.0769 eV⁻¹, χ = -0.0555 eV⁻¹, U = 5.005 eV
Fe (atom 35 and its equivalents): n₀ = 6.2320, χ₀ = -0.0740 eV⁻¹, χ = -0.0550 eV⁻¹, U = 4.647 eV
Fe (atom 40 and its equivalents): n₀ = 6.2321, χ₀ = -0.0740 eV⁻¹, χ = -0.0550 eV⁻¹, U = 4.646 eV
Fe (atom 41 and its equivalents): n₀ = 6.2519, χ₀ = -0.0728 eV⁻¹, χ = -0.0552 eV⁻¹, U = 4.339 eV
Fe (atom 42 and its equivalents): n₀ = 6.2186, χ₀ = -0.0770 eV⁻¹, χ = -0.0555 eV⁻¹, U = 5.005 eV
Fe (atom 43 and its equivalents): n₀ = 6.2321, χ₀ = -0.0740 eV⁻¹, χ = -0.0550 eV⁻¹, U = 4.647 eV

Our DFT code, linear response in r²SCAN+U, polymorph S48, in the lowest state of the search below, with U in = Fe 4.66 eV, cell repeated 2×1×1
Crystal: 96 atoms, lattice volume = 958.158 Å³
Fe (atom 32 and its equivalents): n₀ = 6.2213, χ₀ = -0.0655 eV⁻¹, χ = -0.0504 eV⁻¹, U = 4.546 eV
Fe (atom 33 and its equivalents): n₀ = 6.2390, χ₀ = -0.0638 eV⁻¹, χ = -0.0501 eV⁻¹, U = 4.218 eV
Fe (atom 34 and its equivalents): n₀ = 6.2083, χ₀ = -0.0687 eV⁻¹, χ = -0.0513 eV⁻¹, U = 4.924 eV
Fe (atom 35 and its equivalents): n₀ = 6.2214, χ₀ = -0.0655 eV⁻¹, χ = -0.0504 eV⁻¹, U = 4.548 eV
Fe (atom 40 and its equivalents): n₀ = 6.2214, χ₀ = -0.0655 eV⁻¹, χ = -0.0504 eV⁻¹, U = 4.547 eV
Fe (atom 41 and its equivalents): n₀ = 6.2387, χ₀ = -0.0637 eV⁻¹, χ = -0.0501 eV⁻¹, U = 4.217 eV
Fe (atom 42 and its equivalents): n₀ = 6.2082, χ₀ = -0.0687 eV⁻¹, χ = -0.0513 eV⁻¹, U = 4.924 eV
Fe (atom 43 and its equivalents): n₀ = 6.2214, χ₀ = -0.0655 eV⁻¹, χ = -0.0504 eV⁻¹, U = 4.548 eV

U by element, polymorph S48. The U used comes from the state before the last search, as the mean over that element's sites, and the last column is how far it moves when recalculated in that search's lowest state
element  U used (eV)  from             change (eV)
Fe       4.66         linear response  -0.1

Occupation-matrix control in r²SCAN+U, polymorph S48, Fe with 6 electrons: 9 of 9 starts converged (the shell has 5 high-spin fillings), and the lowest 9 are listed
start                         above lowest (eV an ion)  gap (eV)  moments (μB)
↑ z2 xz yz x2-y2 xy, ↓ xy     0.0000                    2.42      O |m| 0.19 to 0.19 Fe |m| 3.48 to 3.49
↑ z2 xz yz x2-y2 xy, ↓ yz     0.0000                    2.42      O |m| 0.19 to 0.19 Fe |m| 3.48 to 3.49
↑ z2 xz yz x2-y2 xy, ↓ xz     0.0000                    2.42      O |m| 0.19 to 0.19 Fe |m| 3.48 to 3.49
↑ z2 xz yz x2-y2 xy, ↓ z2     0.0000                    2.42      O |m| 0.19 to 0.19 Fe |m| 3.48 to 3.49
↑ yz x2-y2 xy, ↓ yz x2-y2 xy  1.0131                    3.60      Fe |m| 0.00 to 0.01
↑ z2 xz yz x2-y2 xy, ↓ x2-y2  1.0323                    0.58      O |m| 0.17 to 0.17 Fe |m| 3.45 to 3.48
↑ xz yz x2-y2 xy, ↓ yz xy     1.1421                    1.91      Fe |m| 1.78 to 1.80
↑ xz yz x2-y2 xy, ↓ xz xy     1.1442                    1.78      Fe |m| 1.77 to 1.81
↑ xz yz xy, ↓ xz yz xy        1.8230                    3.29      Fe |m| 0.00 to 0.00

The routes to the ground state at that U, polymorph S48. Each is named for its start, which the run is free to leave. The fillings tried have the nominal charge's count of electrons, or one within an electron of it. Where none of them beat the state that the search began with, an element's lowest filling is that state's
route                          E (eV)         gap (eV)  moments (μB)
lowest of all                  -84473.77646   2.422     O +0.19,+0.19,+0.19,+0.19,+0.19,+0.19,+0.19,+0.19 Fe |m| 3.48 to 3.49
each element's lowest filling  -84473.77646   2.422     O +0.19,+0.19,+0.19,+0.19,+0.19,+0.19,+0.19,+0.19 Fe |m| 3.48 to 3.49
Our code's search              -84473.77645   2.422     O +0.19,+0.19,+0.19,+0.19,+0.19,+0.19,+0.19,+0.19 Fe |m| 3.48 to 3.49
U-ramping                      not converged            none

Unlike fillings after relaxation of the cell and atoms in r²SCAN+U+D4, polymorph S48. The spin orders are calculated on filling 1
state      atoms  volume (Å³ an atom)  space group  E (eV)        gap (eV)  moments (μB)
filling 1  48     10.714               C2/c         -84481.27427  2.317     O +0.16,+0.16,+0.16,+0.16,+0.16,+0.16,+0.16,+0.16 Fe |m| 3.50 to 3.50
filling 2  48     9.971                R-3m         -84464.08053  3.809     Fe |m| 0.00 to 0.00

The same in HSE06+D4, polymorph S48
state      E (eV)        gap (eV)  moments (μB)
filling 1  -84368.2996   2.297     O +0.23,+0.23,+0.23,+0.23,+0.23,+0.23,+0.23,+0.23 Fe |m| 3.48 to 3.49
filling 2  -84348.49642  3.386     Fe |m| 0.00 to 0.00

The primitive cell to which the supercells and wavevectors below refer, and its spins, polymorph S48
a =   0.0005   3.2156  -0.0001  (Å; length 3.216)
b =  -0.3399  -0.0003   5.5231  (Å; length 5.534)
c =  28.9893   0.0046  -0.5165  (Å; length 28.994)
element  fractional position   moment (μB)
Fe       0.2612 0.8292 0.3344  +3.50
Fe       0.7616 0.9586 0.2499  +3.50
Fe       0.7500 0.2098 0.9999  +3.50
Fe       0.7411 0.5880 0.1654  +3.50
Fe       0.7404 0.3292 0.3344  +3.50
Fe       0.2406 0.4586 0.2499  +3.50
Fe       0.2500 0.7098 0.9999  +3.50
Fe       0.2620 0.0880 0.1654  +3.50
Fe       0.7607 0.8309 0.8344  +3.50
Fe       0.2612 0.9603 0.7499  +3.50
Fe       0.2507 0.2086 0.4999  +3.50
Fe       0.2407 0.5897 0.6654  +3.50
Fe       0.2399 0.3309 0.8344  +3.50
Fe       0.7402 0.4603 0.7499  +3.50
Fe       0.7506 0.7087 0.4999  +3.50
Fe       0.7615 0.0897 0.6654  +3.50

Collinear spin orders in r²SCAN+U, polymorph S48: the lowest 14 of 31, each against parallel spins in its own supercell (rows of the matrix on the primitive cell)
supercell    spins                             above parallel (meV a primitive cell)  gap (eV)
100/010/001  duudduudduudduud                  -413.891                               3.03
100/010/001  duudduudddudduud                  -372.252                               2.90
100/010/001  uuuduuuddudududu                  -358.518                               2.92
100/010/001  ddudddudduudduud                  -352.217                               2.74
100/010/001  ududuuuddddududu                  -336.696                               3.06
100/010/001  duddduddudduuddu                  -274.223                               2.75
101/010/002  udddduuuuuduuuudduuuudddduuduudd  -207.427                               2.84
100/011/002  uduuuuduuuduuuduudddddudddududuu  -200.668                               2.74
100/011/002  uudduuduuuuduududduuddududdudddu  -191.006                               2.79
100/011/002  udduuuuddudduuuuuuudddduuuuuuuud  -174.849                               2.56
200/010/001  ddududdduddddduduuduuuuuduuuuudd  -165.056                               2.96
100/010/001  ddduuuuduudddduu                  -155.646                               2.72
100/010/001  uuudddduddduudud                  -149.273                               2.91
100/011/002  dduuudddudududdduddddduuuduudduu  -145.938                               2.78

The order that is called the lowest from here on, polymorph S48
duudduudduudduud in 100/010/001

Heisenberg fit, E = −Σ J s·s′ over pairs of unit spins within 7.0 Å, polymorph S48: 31 orders, rms energy 192.576 meV, rms miss of an order that is left out 20.859 meV
pair   distance (Å)  pairs a cell  J (meV)         error (meV)
Fe–Fe  3.06–3.07     24            1.666           0.578
Fe–Fe  3.17–3.23     48            1.847           0.226
Fe–Fe  4.39–4.49     24            -3.842          0.312
Fe–Fe  5.08–5.17     24            -3.564          0.502
Fe–Fe  5.21–5.25     12            0.283           0.617
Fe–Fe  5.42–5.50     60            -0.316          0.288
Fe–Fe  5.53–5.62     36            1.193           0.278
Fe–Fe  5.99–6.04     16            -2.486          0.401
Fe–Fe  6.11–6.14     20            -0.632          0.365
Fe–Fe  6.40–6.43     48            -0.789          0.161
Fe–Fe  6.74–6.77     16            0.051           0.386
Fe–Fe  6.85–6.93     52            -0.301          0.284
Fe–Fe  6.97–6.98     4             not determined

Our DFT code, HSE06, polymorph S48, the lowest order, run in supercell 100/010/001
Crystal: 48 atoms, lattice volume = 514.292 Å³
Magnetization: 0.0000 μB (208.0000 up, 208.0000 down)
Absolute magnetization: 61.0305 μB (∫|ρ↑−ρ↓|, with the PAW one-centre terms)
E sigma→0 (E₀):  -84357.452989 eV
